# Phonons of XeF3 in DFT: HgXe2F6

Calculated with VASP (r²SCAN+rVV10) and phonopy.

## The displacements

| Run | Atom | Displacement (Å) | Energy above the undisplaced cell (meV) | Restoring force over displacement (eV/Å²) | Electronic steps |
| --- | --- | --- | --- | --- | --- |
| 1 | Xe 1 | −0.0107 −0.0129 −0.0110 | 7.91 | 29.195 | 9 |
| 2 | Xe 1 | −0.0107 0.0129 −0.0110 | 3.28 | 5.985 | 9 |
| 3 | Xe 1 | 0.0114 0.0125 −0.0106 | 4.20 | 10.626 | 9 |
| 4 | Xe 9 | −0.0107 −0.0129 −0.0110 | 9.69 | 38.057 | 9 |
| 5 | Xe 9 | −0.0107 0.0129 −0.0110 | 5.33 | 16.253 | 9 |
| 6 | Xe 9 | 0.0114 0.0125 −0.0106 | 8.52 | 32.231 | 9 |
| 7 | F 17 | −0.0107 −0.0129 −0.0110 | 2.54 | 2.199 | 9 |
| 8 | F 17 | −0.0107 0.0129 −0.0110 | 5.14 | 14.773 | 9 |
| 9 | F 17 | 0.0114 0.0125 −0.0106 | 3.08 | 4.205 | 9 |
| 10 | F 25 | −0.0107 −0.0129 −0.0110 | 2.65 | 2.599 | 9 |
| 11 | F 25 | −0.0107 0.0129 −0.0110 | 3.91 | 8.731 | 9 |
| 12 | F 25 | 0.0114 0.0125 −0.0106 | 2.77 | 3.634 | 9 |
| 13 | F 29 | −0.0107 −0.0129 −0.0110 | 3.87 | 8.985 | 9 |
| 14 | F 29 | −0.0107 0.0129 −0.0110 | 2.91 | 3.847 | 9 |
| 15 | F 29 | 0.0114 0.0125 −0.0106 | 2.74 | 3.257 | 9 |
| 16 | F 17 | 0.0107 0.0129 0.0110 | 2.49 | 2.149 | 9 |
| 17 | F 17 | 0.0107 −0.0129 0.0110 | 5.20 | 16.170 | 9 |
| 18 | F 17 | −0.0114 −0.0125 0.0106 | 2.75 | 4.155 | 9 |
| 19 | F 25 | 0.0107 0.0129 0.0110 | 2.52 | 2.474 | 9 |
| 20 | F 25 | 0.0107 −0.0129 0.0110 | 3.81 | 9.096 | 9 |
| 21 | F 25 | −0.0114 −0.0125 0.0106 | 2.84 | 3.696 | 9 |
| 22 | F 29 | 0.0107 0.0129 0.0110 | 3.98 | 9.435 | 9 |
| 23 | F 29 | 0.0107 −0.0129 0.0110 | 2.79 | 3.818 | 9 |
| 24 | F 29 | −0.0114 −0.0125 0.0106 | 2.70 | 3.136 | 9 |
| 25 | Xe 1 | 0.0107 0.0129 0.0110 | 7.91 | 29.198 | 9 |
| 26 | Xe 1 | 0.0107 −0.0129 0.0110 | 3.28 | 5.986 | 9 |
| 27 | Xe 1 | −0.0114 −0.0125 0.0106 | 4.20 | 10.627 | 9 |
| 28 | Xe 9 | 0.0107 0.0129 0.0110 | 9.69 | 38.055 | 9 |
| 29 | Xe 9 | 0.0107 −0.0129 0.0110 | 5.33 | 16.252 | 9 |
| 30 | Xe 9 | −0.0114 −0.0125 0.0106 | 8.52 | 32.230 | 9 |

## The run that the report quotes

```
DAV:   3    -0.553406769360E+03    0.64916E-02   -0.16795E-01   880   0.117E+00    0.758E-01
DAV:   4    -0.553408170121E+03   -0.14008E-02   -0.32411E-02   856   0.106E+00    0.311E-01
DAV:   5    -0.553407018306E+03    0.11518E-02   -0.40384E-03   904   0.282E-01    0.694E-02
DAV:   6    -0.553407232448E+03   -0.21414E-03   -0.12318E-03   856   0.103E-01    0.383E-02
DAV:   7    -0.553407285648E+03   -0.53201E-04   -0.39611E-05   856   0.313E-02    0.148E-02
DAV:   8    -0.553407294461E+03   -0.88127E-05   -0.16420E-05   736   0.204E-02    0.351E-03
DAV:   9    -0.553407292857E+03    0.16040E-05   -0.15221E-06   392   0.717E-03
   1 F= -.55340729E+03 E0= -.55340729E+03  d E =-.257901E-20
```

```
  FREE ENERGIE OF THE ION-ELECTRON SYSTEM (eV)
  ---------------------------------------------------
  free  energy   TOTEN  =      -553.40729286 eV

  energy  without entropy=     -553.40729286  energy(sigma->0) =     -553.40729286
 POSITION                                       TOTAL-FORCE (eV/Angst)
 -----------------------------------------------------------------------------------
     -0.48346      8.64584    -13.38368        -0.003684     -0.004201      0.009526
     -6.78861      1.38269    -13.40756        -0.003751     -0.008414      0.011804
     -0.77168      1.38269     -7.20166        -0.005135      0.003696      0.006094
     -0.48346      1.38269    -13.38368        -0.002109      0.001431      0.009213
     -4.95704     -1.38269     -5.18626         0.005443     -0.005251     -0.005001
      1.34811      5.88047     -5.16238         0.005556     -0.001034     -0.007196
     -4.66882      5.88047    -11.36828         0.007038      0.004686     -0.007624
     -4.95704      5.88047     -5.18626         0.004038      0.006933     -0.010676
     -4.25891      7.97573    -15.31163         0.003482      0.000567     -0.000439
     -4.54713      7.97573     -9.12962         0.002339     -0.002545      0.003933
     -4.54713      0.71257     -9.12962        -0.000539      0.000002      0.002388
      1.75802      7.97573     -9.10574         0.004579     -0.003961      0.001961
     -2.52178     10.26026    -14.24012         0.002108     -0.006085     -0.010147
     -8.82693      2.99711    -14.26400        -0.020950     -0.012855      0.108684
     -2.81000      2.99711     -8.05810         0.003000     -0.002031     -0.001182
     -2.52178      2.99711    -14.24012         0.004006     -0.003560     -0.000688
      3.53054      6.62869     -7.39694        -0.002532     -0.005269      0.002505
     -2.77461     -0.63447     -7.42082        -0.006369      0.001265     -0.009834
     -2.77461      6.62869     -7.42082        -0.004022     -0.004699      0.004777
     -2.48640      6.62869    -13.60284        -0.001863     -0.000698     -0.006770
     -8.97104      0.63447    -11.17299        -0.000839      0.009260     -0.012094
     -2.66589      7.89762    -11.14911         0.003111      0.002944      0.000195
     -2.66589      0.63447    -11.14911         0.003822      0.007525     -0.009031
     -2.95410      0.63447     -4.96709         0.001678      0.003518      0.002493
     -2.91872     -2.99711     -4.32981        -0.025255     -0.004546      0.113171
      3.38643      4.26604     -4.30593        -0.003006      0.000399     -0.007198
     -2.63051      4.26604    -10.51183        -0.001134      0.002891      0.002148
     -2.91872      4.26604     -4.32981        -0.002163      0.004443      0.001740
     -4.69124     -4.34415     -6.03861        -0.241352     -0.118590      0.045205
      1.61391      2.91900     -6.01473         0.005463      0.002068      0.001559
     -4.40302      2.91900    -12.22063         0.015639      0.003472      0.002388
     -4.69124      2.91900     -6.03861         0.006041      0.001706      0.001687
      1.49222      5.01426     -8.25339         0.003871     -0.004093     -0.012941
     -4.81293     -2.24889     -8.27727        -0.001807     -0.004383     -0.007421
     -4.81293      5.01426     -8.27727         0.003137     -0.001823     -0.007853
     -4.52472      5.01426    -14.45929         0.008131     -0.000155     -0.010819
     -1.18159     -0.71257     -3.25830        -0.004265      0.001439     -0.000629
     -0.89337     -0.71257     -9.44032        -0.003056      0.004463     -0.004965
     -0.89337      6.55058     -9.44032        -0.002022     -0.000056     -0.002600
     -7.19852     -0.71257     -9.46420        -0.007227      0.003990     -0.002151
     -6.93272      2.24889    -10.31655        -0.010157     -0.001785      0.010307
     -0.62757      9.51204    -10.29267        -0.004434     -0.001438      0.004834
     -0.62757      2.24889    -10.29267        -0.000196      0.002431      0.006906
     -0.91578      2.24889     -4.11065        -0.005237      0.000716      0.009839
     -0.74927     11.60730    -12.53133        -0.004429     -0.000240     -0.003298
     -7.05441      4.34415    -12.55521        -0.230230     -0.114242      0.040465
     -1.03748      4.34415     -6.34931        -0.003811     -0.000620     -0.003206
     -0.74927      4.34415    -12.53133         0.005729      0.001114     -0.002463
      0.43232      3.63158     -9.27303        -0.007243      0.002915      0.011324
      0.14411      3.63158     -3.09101         0.004304      0.004461     -0.004168
     -5.87282      3.63158     -9.29691         0.004175      0.004467     -0.004283
      0.43232     10.89473     -9.27303        -0.007305      0.002818      0.011298
      0.00000      0.00000     -0.00000        -0.003546     -0.014227      0.001413
      0.28822      0.00000     -6.18202        -0.003543     -0.014253      0.001458
      0.28822      7.26315     -6.18202        -0.002127      0.006325     -0.003896
     -6.01693      0.00000     -6.20590        -0.002097      0.006269     -0.003849
     -2.87574     -3.64412     -6.18332         0.536055      0.267202     -0.323287
      3.44079      3.63158     -6.17008        -0.000132      0.004184      0.019175
     -2.57614      3.63158    -12.37598        -0.024058     -0.005617     -0.000520
     -2.86436      3.63158     -6.19396        -0.001950     -0.003994     -0.000319
     -9.02540      0.00000     -9.30885         0.004367     -0.016567      0.025144
     -2.72025      7.26315     -9.28497         0.001121      0.007069     -0.005995
     -2.72025      0.00000     -9.28497         0.004204     -0.016371      0.024960
     -3.00847      0.00000     -3.10295         0.001139      0.006934     -0.006052
 -----------------------------------------------------------------------------------
    total drift:                               -0.000105      0.000104     -0.000019
```

## Frequencies at the wave vectors that the supercell holds, in THz

(0.500, 0.000, 0.500): 1.12 1.12 1.41 1.41 1.54 1.54 1.57 1.57 1.76 1.76 2.13 2.13 2.16 2.16 2.70 2.70 3.00 3.00 3.42 3.42 3.83 3.83 4.36 4.36 4.95 4.95 5.95 5.95 6.32 6.32 6.62 6.62 7.04 7.04 8.52 8.52 14.72 14.72 14.87 14.87 15.33 15.33 15.91 15.91 16.26 16.26 17.10 17.10

(0.000, 0.500, 0.500): 1.13 1.13 1.29 1.29 1.43 1.43 1.55 1.55 1.92 1.92 2.16 2.16 2.27 2.27 2.65 2.65 2.85 2.85 3.45 3.45 4.07 4.07 4.39 4.39 4.78 4.78 5.94 5.94 6.37 6.37 6.56 6.56 7.06 7.06 8.47 8.47 14.67 14.67 14.91 14.91 15.11 15.11 15.87 15.87 16.33 16.33 17.07 17.07

(0.500, 0.500, 0.000): 1.15 1.15 1.29 1.29 1.43 1.43 1.66 1.66 1.87 1.87 2.00 2.00 2.27 2.27 2.52 2.52 3.05 3.05 3.08 3.08 4.26 4.26 4.33 4.33 4.89 4.89 5.87 5.87 6.56 6.56 6.59 6.59 6.77 6.77 8.52 8.52 14.60 14.60 14.85 14.85 14.99 14.99 16.15 16.15 16.87 16.87 16.98 16.98

Further known sources of error: the phonons' missing dipole–dipole term.
